# A search for the easiest sulfiding for S60: SrCoCu3O4

Its self-consistent runs, the preliminary ones and those for corrections included. Energies and band edges depend on the cutoff and k-points, and different programs and functionals share no zero
| Program | Functional | Cutoff (eV) | Cell | Å³/atom | k-points | Energy (eV) | Pressure (GPa) | Largest force (eV/Å) |
| --- | --- | --- | --- | --- | --- | --- | --- | --- |
| VASP | r2scan+rvv10 (spin) | 500 | Co1Cu1O2 | 9.812 | 28 | −39.24350 |  | 2.4470 |
| VASP | r2scan+rvv10 (spin) | 600 | Co1Cu1O2 | 10.813 | 35 | −39.69738 | 0.169 | 0.0181 |
| VASP | r2scan+rvv10 | 500 | Co1Cu1O2 | 10.813 | 49 | −40.15103 |  | 1.9113 |
| VASP | r2scan+rvv10 (spin) | 500 | Co1Cu1O2 | 10.813 | 49 | −39.66591 |  | 0.0392 |
| VASP | r2scan+rvv10 (spin) | 500 | Co1Cu1O2 | 10.813 | 49 | −39.66591 |  | 0.0374 |
| VASP | r2scan+rvv10 (spin) | 500 | Co2Cu2O4 | 10.813 | 64 | −79.56245 |  | 0.3225 |
| VASP | r2scan+rvv10 (spin) | 500 | Co1Cu1O2 | 10.813 | 48 | −39.66749 |  | 0.0426 |
| VASP | r2scan+rvv10 (spin) | 500 | Co2Cu2O4 | 10.813 | 64 | −79.56251 |  | 0.3192 |
| VASP | r2scan+rvv10 (spin) | 500 | Co2Cu2O4 | 10.813 | 24 | −79.36574 |  | 0.0813 |
| VASP | r2scan+rvv10 (spin) | 500 | Co4Cu4O8 | 10.813 | 38 | −158.84919 |  | 0.2413 |
| VASP | r2scan+rvv10 (spin) | 500 | Co2Cu2O4 | 10.813 | 57 | −79.52525 |  | 0.4729 |
| VASP | r2scan+rvv10 (spin) | 500 | Co4Cu4O8 | 10.813 | 66 | −158.89254 |  | 0.1581 |
| VASP | r2scan+rvv10 (spin) | 500 | Co1Cu1O2 | 10.813 | 60 | −39.66673 |  | 0.0396 |
| VASP | r2scan+rvv10 | 600 | Co1Cu1O2 | 9.697 | 35 | −40.59644 | −0.027 | 0.0093 |
| VASP | r2scan+rvv10 | 600 | Co1Cu1O2 | 9.697 | 66 | −40.59691 | −0.117 | 0.0083 |
| VASP | r2scan+rvv10 (spin) | 500 | Co1Cu1O2 | 9.697 | 49 | −39.18510 |  | 2.5704 |
| VASP | r2scan+rvv10 (spin) | 500 | Co1Cu1O2 | 9.697 | 49 | −40.55959 |  | 0.0131 |
| VASP | r2scan+rvv10 (spin) | 500 | Co2Cu2O4 | 9.697 | 67 | −81.11891 |  | 0.0141 |
| VASP | r2scan+rvv10 (spin) | 500 | Co2Cu2O4 | 9.697 | 67 | −81.11891 |  | 0.0145 |
| VASP | r2scan+rvv10 (spin) | 500 | Co2Cu2O4 | 9.697 | 57 | −81.12028 |  | 0.0141 |
| VASP | r2scan+rvv10 (spin) | 500 | Co1Cu1O2 | 9.697 | 48 | −40.56024 |  | 0.0134 |
| VASP | r2scan+rvv10 (spin) | 600 | Co1Cu1O2 | 9.691 | 35 | −40.59638 | 0.030 | 0.0009 |
| VASP | r2scan+rvv10 (spin) | 600 | Co1Cu1O2 | 9.692 | 35 | −40.59639 | 0.101 | 0.0005 |
| VASP | r2scan+rvv10 (spin) | 500 | Sr2Cu2O4 | 14.267 | 16 | −98.96668 |  | 0.0604 |
| VASP | r2scan+rvv10 (spin) | 600 | Sr2Cu2O4 | 14.047 | 22 | −99.01411 | 0.021 | 0.0129 |
| VASP | r2scan+rvv10 (spin) | 600 | Sr2Cu2O4 | 14.046 | 22 | −99.01410 | −0.006 | 0.0133 |
| VASP | r2scan+rvv10 (spin) | 500 | Sr2Cu2O4 | 14.047 | 40 | −98.99516 |  | 0.2481 |
| VASP | r2scan+rvv10 | 500 | Sr2Cu2O4 | 14.047 | 40 | −98.97624 |  | 0.2541 |
| VASP | r2scan+rvv10 (spin) | 500 | Sr2Cu2O4 | 14.047 | 40 | −98.97620 |  | 0.2501 |
| VASP | r2scan+rvv10 (spin) | 500 | Sr4Cu4O8 | 14.047 | 28 | −197.95447 |  | 0.0581 |
| VASP | r2scan+rvv10 | 500 | Sr2Cu2O4 | 14.047 | 43 | −98.98448 |  | 0.4307 |
| VASP | r2scan+rvv10 (spin) | 500 | Sr4Cu4O8 | 14.047 | 50 | −198.33200 |  | 0.1606 |
| VASP | r2scan+rvv10 | 500 | Sr2Cu2O4 | 14.047 | 45 | −98.98464 |  | 0.4299 |
| VASP | r2scan+rvv10 (spin) | 500 | Sr4Cu4O8 | 14.047 | 28 | −197.99005 |  | 0.2693 |
| VASP | r2scan+rvv10 (spin) | 600 | Sr4Cu4O8 | 14.060 | 10 | −198.30923 | 0.042 | 0.0190 |
| VASP | r2scan+rvv10 | 600 | S1H2 | 650.000 | 1 | −14.82476 | −0.001 | 0.0002 |
| VASP | r2scan+rvv10 | 600 | O1H2 | 650.000 | 1 | −15.06425 | −0.002 | 0.0013 |
| VASP | r2scan+rvv10 | 600 | O1H2 | 650.000 | 1 | −15.06426 | −0.002 | 0.0012 |
| VASP | r2scan+rvv10 (spin) | 500 | Co6O8 | 9.299 | 8 | −144.51949 |  | 2.2660 |
| VASP | r2scan+rvv10 (spin) | 600 | Co6O8 | 10.118 | 8 | −146.25480 | 0.177 | 0.0131 |
| VASP | r2scan+rvv10 | 500 | Co6O8 | 10.118 | 10 | −143.60257 |  | 1.1181 |
| VASP | r2scan+rvv10 (spin) | 500 | Co6O8 | 10.118 | 10 | −146.04805 |  | 0.0366 |
| VASP | r2scan+rvv10 (spin) | 500 | Co6O8 | 10.118 | 10 | −147.43656 |  | 2.3384 |
| VASP | r2scan+rvv10 (spin) | 500 | Co6O8 | 10.118 | 18 | −146.40440 |  | 0.2384 |
| VASP | r2scan+rvv10 (spin) | 500 | Co6O8 | 10.118 | 10 | −146.95615 |  | 0.2584 |
| VASP | r2scan+rvv10 (spin) | 600 | Co6O8 | 9.226 | 8 | −149.39823 | −0.068 | 0.0007 |
| VASP | r2scan+rvv10 | 500 | Co6O8 | 9.226 | 8 | −145.11361 |  | 0.6279 |
| VASP | r2scan+rvv10 (spin) | 500 | Co6O8 | 9.226 | 8 | −149.16225 |  | 0.0006 |
| VASP | r2scan+rvv10 (spin) | 500 | Co6O8 | 9.226 | 8 | −149.19788 |  | 0.0033 |
| VASP | r2scan+rvv10 (spin) | 500 | Co12O16 | 9.226 | 8 | −298.32664 |  | 0.0490 |
| VASP | r2scan+rvv10 (spin) | 500 | Co6O8 | 10.529 | 10 | −145.31191 |  | 1.7644 |
| VASP | r2scan+rvv10 (spin) | 500 | Co6O8 | 10.529 | 10 | −145.94137 |  | 1.8756 |
| VASP | r2scan+rvv10 (spin) | 500 | Co6O8 | 10.529 | 18 | −145.72311 |  | 1.2965 |
| VASP | r2scan+rvv10 (spin) | 600 | Co6O8 | 9.226 | 16 | −149.43199 | −0.017 | 0.0039 |
| VASP | r2scan+rvv10 (spin) | 500 | Sr1O1 | 17.213 | 10 | −31.40362 |  | 0.0000 |
| VASP | r2scan+rvv10 | 600 | Sr1O1 | 16.991 | 10 | −31.40399 | 0.029 | 0.0000 |
| VASP | r2scan+rvv10 | 600 | Sr1O1 | 16.991 | 29 | −31.40436 | 0.030 | 0.0000 |
| VASP | r2scan+rvv10 (spin) | 500 | Sr4S4O16 | 12.811 | 10 | −261.16329 |  | 0.1912 |
| VASP | r2scan+rvv10 | 600 | Sr4S4O16 | 12.584 | 6 | −261.28341 | −0.085 | 0.0241 |
| VASP | r2scan+rvv10 | 600 | Sr4S4O16 | 12.584 | 20 | −261.28515 | −0.142 | 0.0241 |
